# Searches of neighbouring compositions: CsRbZn3AuH9

DFT here is VASP in r²SCAN+rVV10. “The potential” is a learned interatomic potential.

CsH2Au, as DFT relaxed it:
I4/mcm; a 6.498, b 6.498, c 8.132, α 90.0, β 90.0, γ 90.0
Cs 4a 0.000 0.000 0.750
H 8h 0.321 0.179 0.000
Au 4d 0.000 0.500 0.000
Cs has 8 H at 3.14 Å; Au has 2 H at 1.65 Å.

The relaxation of CsH2Au on the coarser k-mesh, printed by the script:
step   energy/eV  volume/Å³  force/(eV/Å)  pressure/GPa  cycles
   1  -167.56424    171.024        0.0882          0.16      11
   2  -167.56252    174.465        0.0876        -0.128      12
   3   -167.5656    171.708        0.0008        -0.035      11

VASP's OSZICAR for CsH2Au, on the final 5×5×5 k-mesh:
       N       E                     dE             d eps       ncg     rms          rms(c)
DAV:   1    -0.167597278963E+03   -0.16760E+03   -0.16236E+00  2208   0.113E+01    0.419E+00
DAV:   2    -0.167567081949E+03    0.30197E-01   -0.11381E-01  2856   0.496E+00    0.329E+00
DAV:   3    -0.167566306960E+03    0.77499E-03   -0.32244E-02  2864   0.150E+00    0.121E+00
DAV:   4    -0.167566025500E+03    0.28146E-03   -0.12752E-02  2728   0.162E+00    0.295E-01
DAV:   5    -0.167565975172E+03    0.50328E-04   -0.73016E-04  2640   0.213E-01    0.254E-01
DAV:   6    -0.167565711154E+03    0.26402E-03   -0.26950E-03  2924   0.732E-01    0.155E-01
DAV:   7    -0.167565712541E+03   -0.13870E-05   -0.21029E-04  2236   0.864E-02    0.848E-02
DAV:   8    -0.167565692378E+03    0.20163E-04   -0.25502E-05  2320   0.641E-02    0.476E-02
DAV:   9    -0.167565679551E+03    0.12827E-04   -0.24106E-05  2120   0.617E-02    0.217E-02
DAV:  10    -0.167565678782E+03    0.76874E-06   -0.10157E-06  1316   0.165E-02
   1 F= -.16756568E+03 E0= -.16756568E+03  d E =-.541973E-38

CsRbZnH4, as DFT relaxed it:
Pnma; a 8.283, b 6.119, c 10.657, α 90.0, β 90.0, γ 90.0
Cs 4c 0.843 0.750 0.906
Rb 4c 0.487 0.250 0.815
Zn 4c 0.736 0.250 0.084
H 4c 0.962 0.750 0.592
H 4c 0.803 0.250 0.938
H 8d 0.193 0.530 0.845
Cs has 11 H at 3.10–3.49 Å; Rb has 9 H at 2.93–3.22 Å; Zn has 4 H at 1.64–1.66 Å.

The relaxation of CsRbZnH4 on the coarser k-mesh, printed by the script:
step   energy/eV  volume/Å³  force/(eV/Å)  pressure/GPa  cycles
   1  -266.72107     534.41         0.174        -0.202      10
   2   -266.7221    545.169         0.171        -0.532      14
   3  -266.75456     540.11        0.0098        -0.021      14

VASP's OSZICAR for CsRbZnH4, on the final 4×3×2 k-mesh:
       N       E                     dE             d eps       ncg     rms          rms(c)
DAV:   1    -0.266906015146E+03   -0.26691E+03   -0.49531E+00  4288   0.179E+01    0.506E+01
DAV:   2    -0.266821762433E+03    0.84253E-01   -0.10660E+00  4296   0.172E+01    0.297E+01
DAV:   3    -0.266825034988E+03   -0.32726E-02   -0.27448E-01  4120   0.952E+00    0.444E+00
DAV:   4    -0.266808929378E+03    0.16106E-01   -0.93899E-02  4080   0.573E+00    0.628E-01
DAV:   5    -0.266811032999E+03   -0.21036E-02   -0.18180E-02  4856   0.477E-01    0.169E+00
DAV:   6    -0.266811188061E+03   -0.15506E-03   -0.21722E-03  4816   0.305E-01    0.181E-01
DAV:   7    -0.266811220209E+03   -0.32148E-04   -0.56498E-04  4752   0.188E-01    0.546E-01
DAV:   8    -0.266811216690E+03    0.35192E-05   -0.20614E-04  3904   0.174E-01    0.744E-02
DAV:   9    -0.266811207769E+03    0.89209E-05   -0.19341E-05  2368   0.689E-02    0.102E-01
DAV:  10    -0.266811208011E+03   -0.24183E-06   -0.85820E-06  1888   0.207E-02
   1 F= -.26681121E+03 E0= -.26681121E+03  d E =-.548815E-29

CsZn2H5, as DFT relaxed it:
Fdd2; a 7.460, b 17.463, c 7.343, α 90.0, β 90.0, γ 90.0
Cs 8a 0.750 0.250 0.783
Zn 16b 0.284 0.168 0.768
H 16b 0.071 0.328 0.612
H 8a 0.000 0.000 0.630
H 16b 0.922 0.364 0.208
Cs has 11 H at 2.95–3.41 Å; Zn has 4 H at 1.58–1.71 Å.

The relaxation of CsZn2H5 on the coarser k-mesh, printed by the script:
step   energy/eV  volume/Å³  force/(eV/Å)  pressure/GPa  cycles
   1  -123.10991    242.096        0.1701        -0.722       9
   2  -123.11046    237.285        0.1717        -0.278      12
   3  -123.12263    239.157        0.0068        -0.041      13

VASP's OSZICAR for CsZn2H5, on the final 5×5×3 k-mesh:
       N       E                     dE             d eps       ncg     rms          rms(c)
DAV:   1    -0.123159366720E+03   -0.12316E+03   -0.20298E+00  4408   0.157E+01    0.235E+00
DAV:   2    -0.123121887356E+03    0.37479E-01   -0.35434E-01  4280   0.206E+01    0.145E+00
DAV:   3    -0.123123056615E+03   -0.11693E-02   -0.34204E-02  5032   0.404E+00    0.952E-01
DAV:   4    -0.123123036405E+03    0.20210E-04   -0.71729E-03  4656   0.680E-01    0.643E-02
DAV:   5    -0.123123136544E+03   -0.10014E-03   -0.70626E-04  4720   0.219E-01    0.552E-02
DAV:   6    -0.123123148551E+03   -0.12007E-04   -0.61579E-05  3984   0.760E-02    0.157E-02
DAV:   7    -0.123123140889E+03    0.76624E-05   -0.28237E-05  4360   0.433E-02    0.704E-03
DAV:   8    -0.123123135251E+03    0.56381E-05   -0.11694E-06  2296   0.157E-02    0.184E-03
DAV:   9    -0.123123135742E+03   -0.49142E-06   -0.85297E-07  2272   0.160E-02
   1 F= -.12312314E+03 E0= -.12312314E+03  d E =-.492513E-27

Cs2RbZnH4Au, as DFT relaxed it:
P-1; a 5.665, b 8.706, c 9.640, α 70.5, β 87.8, γ 83.5
Cs 2i 0.241 0.306 0.527
Cs 2i 0.249 0.057 0.170
Rb 2i 0.706 0.457 0.155
Zn 2i 0.812 0.338 0.838
H 2i 0.915 0.748 0.154
H 2i 0.196 0.469 0.164
H 2i 0.660 0.240 0.983
H 2i 0.680 0.345 0.687
Au 2i 0.778 0.097 0.433
Cs has 5 or 6 H at 3.06–3.54 Å; Rb has 7 H at 2.79–3.28 Å; Zn has 4 H at 1.63–1.67 Å; Au has 3 H at 3.75–4.30 Å.

The relaxation of Cs2RbZnH4Au on the coarser k-mesh, printed by the script:
step   energy/eV  volume/Å³  force/(eV/Å)  pressure/GPa  cycles
   1  -285.45148    445.262        0.1788        -0.212      12
   2  -285.44326    436.414        0.1819         0.074      18
   3  -285.46939    445.285        0.0103             0      21

VASP's OSZICAR for Cs2RbZnH4Au, on the final 4×3×3 k-mesh:
       N       E                     dE             d eps       ncg     rms          rms(c)
DAV:   1    -0.285555930637E+03   -0.28556E+03   -0.43492E+00  5040   0.175E+01    0.247E+01
DAV:   2    -0.285514263633E+03    0.41667E-01   -0.65885E-01  6144   0.859E+00    0.225E+01
DAV:   3    -0.285495562602E+03    0.18701E-01   -0.36420E-01  5960   0.745E+00    0.207E+01
DAV:   4    -0.285472345138E+03    0.23217E-01   -0.14760E-01  6032   0.531E+00    0.145E+00
DAV:   5    -0.285473644464E+03   -0.12993E-02   -0.21153E-02  6680   0.718E-01    0.232E+00
DAV:   6    -0.285473734228E+03   -0.89764E-04   -0.42492E-03  6448   0.511E-01    0.566E-01
DAV:   7    -0.285473689514E+03    0.44714E-04   -0.11080E-03  6632   0.185E-01    0.287E-01
DAV:   8    -0.285473719774E+03   -0.30260E-04   -0.37298E-04  6592   0.155E-01    0.457E-02
DAV:   9    -0.285473727435E+03   -0.76612E-05   -0.10359E-04  6320   0.782E-02    0.907E-02
DAV:  10    -0.285473728958E+03   -0.15229E-05   -0.39391E-05  5104   0.510E-02
   1 F= -.28547373E+03 E0= -.28547373E+03  d E =-.821579E-16

RbH2Au, as DFT relaxed it:
I4/mcm; a 6.324, b 6.324, c 7.445, α 90.0, β 90.0, γ 90.0
Rb 4a 0.000 0.000 0.750
H 8h 0.684 0.184 0.000
Au 4d 0.500 0.000 0.000
Rb has 8 H at 2.97 Å; Au has 2 H at 1.65 Å.

The relaxation of RbH2Au on the coarser k-mesh, printed by the script:
step   energy/eV  volume/Å³  force/(eV/Å)  pressure/GPa  cycles
   1  -146.59867    149.181        0.0182        -0.039      11
   2  -146.59584    146.216        0.0211         0.357      12
   3  -146.59871    148.868        0.0001        -0.042      13

VASP's OSZICAR for RbH2Au, on the final 5×5×5 k-mesh:
       N       E                     dE             d eps       ncg     rms          rms(c)
DAV:   1    -0.146601455032E+03   -0.14660E+03   -0.17165E+00  2624   0.188E+01    0.195E+01
DAV:   2    -0.146605049946E+03   -0.35949E-02   -0.17392E-01  2936   0.375E+00    0.161E+01
DAV:   3    -0.146621429256E+03   -0.16379E-01   -0.21865E-01  2912   0.266E+00    0.411E+01
DAV:   4    -0.146595387669E+03    0.26042E-01   -0.16490E-01  2720   0.203E+00    0.318E+00
DAV:   5    -0.146598236933E+03   -0.28493E-02   -0.23303E-02  3040   0.640E-01    0.575E-01
DAV:   6    -0.146598725767E+03   -0.48883E-03   -0.49566E-03  2816   0.288E-01    0.162E+00
DAV:   7    -0.146598746128E+03   -0.20361E-04   -0.66794E-04  2680   0.105E-01    0.140E+00
DAV:   8    -0.146598715621E+03    0.30507E-04   -0.12064E-04  2496   0.470E-02    0.583E-01
DAV:   9    -0.146598715870E+03   -0.24907E-06   -0.42906E-05  2624   0.259E-02    0.326E-02
DAV:  10    -0.146598714383E+03    0.14876E-05   -0.75180E-06  1928   0.163E-02
   1 F= -.14659871E+03 E0= -.14659871E+03  d E =-.117784E-19

Cs3Au7, as DFT relaxed it:
Cmmm; a 5.743, b 13.499, c 7.267, α 90.0, β 90.0, γ 90.0
Cs 4j 0.000 0.661 0.500
Cs 2b 0.500 0.000 0.000
Au 8n 0.000 0.891 0.196
Au 4e 0.250 0.750 0.000
Au 2d 0.000 0.000 0.500
Cs has 5 or 16 neighbours at 3.53–4.34 Å; Au has 8 to 12 neighbours at 2.65–4.09 Å.

The relaxation of Cs3Au7 on the coarser k-mesh, printed by the script:
step   energy/eV  volume/Å³  force/(eV/Å)  pressure/GPa  cycles
   1  -427.58424    288.879        0.0802        -1.282      11
   2  -427.61177    283.136         0.083        -0.269      12
   3  -427.61499    281.662        0.0069         0.002      11

VASP's OSZICAR for Cs3Au7, on the final 6×5×5 k-mesh:
       N       E                     dE             d eps       ncg     rms          rms(c)
DAV:   1    -0.427648632487E+03   -0.42765E+03   -0.35003E+00 13536   0.258E+01    0.124E+01
DAV:   2    -0.427611709803E+03    0.36923E-01   -0.35585E-01 14816   0.108E+01    0.718E+00
DAV:   3    -0.427609929646E+03    0.17802E-02   -0.97255E-02 16152   0.310E+00    0.158E+00
DAV:   4    -0.427608733497E+03    0.11961E-02   -0.20980E-02 16656   0.281E+00    0.621E-01
DAV:   5    -0.427608977861E+03   -0.24436E-03   -0.28774E-03 16304   0.722E-01    0.196E-01
DAV:   6    -0.427609006904E+03   -0.29044E-04   -0.45574E-04 16912   0.226E-01    0.699E-02
DAV:   7    -0.427609011683E+03   -0.47789E-05   -0.80482E-05 13904   0.208E-01    0.479E-02
DAV:   8    -0.427609014107E+03   -0.24242E-05   -0.10478E-05  8624   0.680E-02
   1 F= -.42760901E+03 E0= -.42760270E+03  d E =-.126367E-01

Cs3H4Au2, as DFT relaxed it:
Immm; a 5.133, b 8.269, c 11.481, α 90.0, β 90.0, γ 90.0
Cs 4j 0.000 0.500 0.690
Cs 2c 0.500 0.500 0.000
H 8l 0.000 0.794 0.143
Au 4g 0.000 0.799 0.000
Cs has 6 or 12 H at 3.09–4.44 Å; Au has 2 H at 1.65 Å.

The relaxation of Cs3H4Au2 on the coarser k-mesh, printed by the script:
step   energy/eV  volume/Å³  force/(eV/Å)  pressure/GPa  cycles
   1  -193.84373    242.687        0.4524        -0.599       9
   2  -193.84207    247.567        0.4512        -0.795      10
   3  -193.88586    243.771        0.0727         0.063      11
   4  -193.88681    243.634        0.0054        -0.033       9

VASP's OSZICAR for Cs3H4Au2, on the final 8×5×5 k-mesh:
       N       E                     dE             d eps       ncg     rms          rms(c)
DAV:   1    -0.193954681694E+03   -0.19395E+03   -0.22767E+00  8593   0.102E+01    0.538E+00
DAV:   2    -0.193895421683E+03    0.59260E-01   -0.23290E-01 11468   0.633E+00    0.417E+00
DAV:   3    -0.193895167021E+03    0.25466E-03   -0.52402E-02 11175   0.156E+00    0.157E+00
DAV:   4    -0.193894912157E+03    0.25486E-03   -0.17966E-02 10660   0.163E+00    0.537E-01
DAV:   5    -0.193894390384E+03    0.52177E-03   -0.25789E-03 11468   0.597E-01    0.164E-01
DAV:   6    -0.193894445040E+03   -0.54655E-04   -0.43189E-04 11724   0.165E-01    0.989E-02
DAV:   7    -0.193894443681E+03    0.13590E-05   -0.11712E-04 10906   0.111E-01    0.380E-02
DAV:   8    -0.193894436752E+03    0.69283E-05   -0.46674E-06  6052   0.242E-02    0.467E-03
DAV:   9    -0.193894436328E+03    0.42460E-06   -0.19839E-06  4809   0.179E-02
   1 F= -.19389444E+03 E0= -.19388905E+03  d E =-.107822E-01

CsH3Au, as DFT relaxed it:
I4/mmm; a 6.311, b 6.311, c 8.946, α 90.0, β 90.0, γ 90.0
Cs 4d 0.500 0.000 0.750
H 8h 0.816 0.184 0.000
H 4e 0.500 0.500 0.816
Au 2a 0.000 0.000 0.000
Au 2b 0.500 0.500 0.000
Cs has 12 H at 3.21 Å; Au has 2 or 4 H at 1.64–1.65 Å.

The relaxation of CsH3Au on the coarser k-mesh, printed by the script:
step   energy/eV  volume/Å³  force/(eV/Å)  pressure/GPa  cycles
   1  -174.39863    182.558        0.0175         -0.46       8
   2  -174.40429    178.931        0.0218        -0.107       9
   3  -174.40519    178.176        0.0019        -0.051      10

VASP's OSZICAR for CsH3Au, on the final 5×5×5 k-mesh:
       N       E                     dE             d eps       ncg     rms          rms(c)
DAV:   1    -0.174422003845E+03   -0.17442E+03   -0.15739E+00  2448   0.115E+01    0.458E+00
DAV:   2    -0.174405242796E+03    0.16761E-01   -0.72282E-02  3104   0.399E+00    0.332E+00
DAV:   3    -0.174405432430E+03   -0.18963E-03   -0.31089E-02  3056   0.159E+00    0.469E-01
DAV:   4    -0.174404262320E+03    0.11701E-02   -0.10302E-02  2888   0.135E+00    0.235E-01
DAV:   5    -0.174404277361E+03   -0.15041E-04   -0.74480E-04  2760   0.266E-01    0.167E-01
DAV:   6    -0.174404311191E+03   -0.33830E-04   -0.50854E-04  2968   0.326E-01    0.516E-02
DAV:   7    -0.174404284363E+03    0.26828E-04   -0.91162E-05  2512   0.134E-01    0.963E-03
DAV:   8    -0.174404281644E+03    0.27197E-05   -0.12969E-05  2144   0.306E-02
   1 F= -.17440428E+03 E0= -.17440428E+03  d E =-.900770E-89

H, as DFT relaxed it:
I4/mmm; a 3.337, b 3.337, c 4.481, α 90.0, β 90.0, γ 90.0
H 4e 0.000 0.000 0.917
H–H contacts of 0.74 Å.

The relaxation of H on the coarser k-mesh, printed by the script:
step  energy/eV  volume/Å³  force/(eV/Å)  pressure/GPa  cycles
   1   -6.82535      23.56        0.0418        -0.071       6
   2   -6.82517     23.091        0.0496        -0.036       6
   3   -6.82555     24.623        0.0082        -0.163       8
   4   -6.82559     25.058        0.0033        -0.183      10
   5   -6.82563     25.383        0.0002        -0.197       8
   6   -6.82574     25.602        0.0082        -0.185       7
   7   -6.82579     25.501             0          -0.2       7
   8   -6.82585     25.142        0.0129        -0.216       7
   9   -6.82586     24.956        0.0004         -0.19       6

VASP's OSZICAR for H, on the final 12×12×14 k-mesh:
       N       E                     dE             d eps       ncg     rms          rms(c)
DAV:   1    -0.682567062122E+01   -0.68257E+01   -0.37428E-02 14716   0.824E-01    0.790E-02
DAV:   2    -0.682577607924E+01   -0.10546E-03   -0.33707E-04 18918   0.681E-02    0.543E-02
DAV:   3    -0.682588349948E+01   -0.10742E-03   -0.19390E-04 15118   0.629E-02    0.107E-02
DAV:   4    -0.682587500511E+01    0.84944E-05   -0.16418E-05 15070   0.179E-02    0.649E-03
DAV:   5    -0.682587942151E+01   -0.44164E-05   -0.47685E-06 16522   0.105E-02    0.102E-03
DAV:   6    -0.682587900385E+01    0.41766E-06   -0.10377E-07 16858   0.145E-03
   1 F= -.68258790E+01 E0= -.68258790E+01  d E =-.757493E-16

Zn, as DFT relaxed it:
P63/mmc; a 2.604, b 2.604, c 4.843, α 90.0, β 90.0, γ 120.0
Zn 2c 0.333 0.667 0.250
Zn has 12 neighbours at 2.60–2.85 Å.

The relaxation of Zn on the coarser k-mesh, printed by the script:
step  energy/eV  volume/Å³  force/(eV/Å)  pressure/GPa  cycles
   1  -17.00328     28.966             0        -1.543       7
   2  -17.00461     28.389             0        -0.042      10
   3  -17.00319     28.182             0         1.445      11
   4  -17.00615     28.435             0         0.099      10

VASP's OSZICAR for Zn, on the final 15×15×7 k-mesh:
       N       E                     dE             d eps       ncg     rms          rms(c)
DAV:   1    -0.170646590882E+02   -0.17065E+02   -0.71358E-01 10224   0.214E+01    0.147E+00
DAV:   2    -0.169965380676E+02    0.68121E-01   -0.40969E-01  9984   0.193E+01    0.206E-01
DAV:   3    -0.169961151527E+02    0.42291E-03   -0.14013E-02  9248   0.351E+00    0.881E-02
DAV:   4    -0.169959216896E+02    0.19346E-03   -0.81515E-04 11712   0.557E-01    0.245E-02
DAV:   5    -0.169959323339E+02   -0.10644E-04   -0.93482E-05  8352   0.289E-01    0.388E-03
DAV:   6    -0.169959486728E+02   -0.16339E-04   -0.24525E-06 10624   0.239E-02    0.349E-04
DAV:   7    -0.169959488241E+02   -0.15127E-06   -0.70939E-08  5088   0.764E-03
   1 F= -.16995949E+02 E0= -.16995487E+02  d E =-.923947E-03

RbAu5, as DFT relaxed it:
P6/mmm; a 5.701, b 5.701, c 4.570, α 90.0, β 90.0, γ 120.0
Rb 1a 0.000 0.000 0.000
Au 2c 0.667 0.333 0.000
Au 3g 0.500 0.000 0.500
Rb has 20 neighbours at 3.29–4.57 Å; Au has 9 or 12 neighbours at 2.82–3.65 Å.

The relaxation of RbAu5 on the coarser k-mesh, printed by the script:
step   energy/eV  volume/Å³  force/(eV/Å)  pressure/GPa  cycles
   1   -263.9535    134.311             0         -2.45      10
   2  -263.99879    131.637             0         -1.02      15
   3  -264.05844    126.387             0         1.941      14
   4  -264.07129    127.906             0          0.66      24
   5  -264.07566    128.434             0         0.122      13
   6  -264.07601    128.656             0        -0.016      27

VASP's OSZICAR for RbAu5, on the final 7×7×7 k-mesh:
       N       E                     dE             d eps       ncg     rms          rms(c)
DAV:   1    -0.264147243255E+03   -0.26415E+03   -0.23027E+00  8384   0.156E+01    0.141E+01
DAV:   2    -0.264083481295E+03    0.63762E-01   -0.25704E-01  9984   0.853E+00    0.108E+01
DAV:   3    -0.264086206720E+03   -0.27254E-02   -0.73691E-02  9376   0.208E+00    0.259E+00
DAV:   4    -0.264083885328E+03    0.23214E-02   -0.94583E-03  9696   0.935E-01    0.768E-01
DAV:   5    -0.264084006477E+03   -0.12115E-03   -0.12953E-03  9968   0.328E-01    0.486E-01
DAV:   6    -0.264084027524E+03   -0.21048E-04   -0.11130E-04  8960   0.106E-01    0.128E-01
DAV:   7    -0.264084043620E+03   -0.16095E-04   -0.26715E-05  9232   0.357E-02    0.131E-01
DAV:   8    -0.264084042953E+03    0.66657E-06   -0.42970E-06  7184   0.181E-02
   1 F= -.26408404E+03 E0= -.26407852E+03  d E =-.110383E-01

RbH3Au, as DFT relaxed it:
I4/mmm; a 6.013, b 6.013, c 8.609, α 90.0, β 90.0, γ 90.0
Rb 4d 0.000 0.500 0.750
H 8h 0.194 0.194 0.000
H 4e 0.500 0.500 0.808
Au 2a 0.000 0.000 0.000
Au 2b 0.500 0.500 0.000
Rb has 12 H at 3.05–3.06 Å; Au has 2 or 4 H at 1.65 Å.

The relaxation of RbH3Au on the coarser k-mesh, printed by the script:
step   energy/eV  volume/Å³  force/(eV/Å)  pressure/GPa  cycles
   1  -153.42368     154.83        0.0548        -0.097      12
   2  -153.42206    157.947         0.054        -0.486      12
   3  -153.42619    155.629        0.0064        -0.127      10

VASP's OSZICAR for RbH3Au, on the final 5×5×6 k-mesh:
       N       E                     dE             d eps       ncg     rms          rms(c)
DAV:   1    -0.153439885067E+03   -0.15344E+03   -0.18999E+00  7648   0.198E+01    0.263E+01
DAV:   2    -0.153434794976E+03    0.50901E-02   -0.21290E-01  7896   0.498E+00    0.188E+01
DAV:   3    -0.153438928434E+03   -0.41335E-02   -0.15452E-01  8088   0.272E+00    0.243E+01
DAV:   4    -0.153425763375E+03    0.13165E-01   -0.70109E-02  7664   0.168E+00    0.277E+00
DAV:   5    -0.153427563859E+03   -0.18005E-02   -0.17630E-02  8720   0.551E-01    0.733E-01
DAV:   6    -0.153427877535E+03   -0.31368E-03   -0.24817E-03  7600   0.231E-01    0.631E-01
DAV:   7    -0.153427912736E+03   -0.35201E-04   -0.36290E-04  7808   0.825E-02    0.647E-01
DAV:   8    -0.153427912815E+03   -0.79455E-07   -0.80089E-05  6264   0.402E-02    0.163E-02
DAV:   9    -0.153427912902E+03   -0.86871E-07   -0.93891E-06  4336   0.230E-02
   1 F= -.15342791E+03 E0= -.15342791E+03  d E =-.154414E-13

RbH, as DFT relaxed it:
Fm-3m; a 5.955, b 5.955, c 5.955, α 90.0, β 90.0, γ 90.0
Rb 4b 0.500 0.000 0.000
H 4a 0.000 0.000 0.000
Rb has 6 H at 2.98 Å.

The relaxation of RbH on the coarser k-mesh, printed by the script:
step  energy/eV  volume/Å³  force/(eV/Å)  pressure/GPa  cycles
   1  -19.82947     54.221             0        -0.342       7
   2  -19.83082     53.143             0        -0.102      11
   3   -19.8309     52.795             0         -0.02      10

VASP's OSZICAR for RbH, on the final 7×7×7 k-mesh:
       N       E                     dE             d eps       ncg     rms          rms(c)
DAV:   1    -0.198299665494E+02   -0.19830E+02   -0.23720E-01  1328   0.146E+00    0.726E+00
DAV:   2    -0.198305303693E+02   -0.56382E-03   -0.28124E-02  1984   0.461E-01    0.305E+00
DAV:   3    -0.198308704134E+02   -0.34004E-03   -0.82600E-03  1888   0.212E-01    0.361E+00
DAV:   4    -0.198311683166E+02   -0.29790E-03   -0.75408E-03  1952   0.165E-01    0.445E+00
DAV:   5    -0.198307889437E+02    0.37937E-03   -0.36602E-03  1968   0.142E-01    0.109E-01
DAV:   6    -0.198308037908E+02   -0.14847E-04   -0.12702E-05  2048   0.128E-02    0.103E-01
DAV:   7    -0.198308031910E+02    0.59975E-06   -0.81600E-07  1872   0.219E-03
   1 F= -.19830803E+02 E0= -.19830803E+02  d E =-.141751E-44

The lowest states of the two searches for CsRbZnH4, in the potential:
group  atoms  Å³/atom  meV/atom
Pnma      28    19.09       0.0
Pnma      28    19.09       0.0
Pm        28    19.13       2.3
Pm        28    19.13       2.3
Pm        28    19.13       2.4
Pm        28    19.13       2.4
Pm        28    19.15       2.9
Pm        28    19.15       2.9
Pm        28    19.16       3.6
Pm        28    19.17       3.6
Pmc21     28    19.16       4.4
Pmc21     28    19.17       4.4

The lowest of them:
Pnma; a 8.236, b 6.086, c 10.662, α 90.0, β 90.0, γ 90.0
Cs 4c 0.343 0.750 0.406
Rb 4c 0.988 0.250 0.314
Zn 4c 0.235 0.250 0.584
H 4c 0.466 0.750 0.090
H 4c 0.305 0.250 0.436
H 8d 0.693 0.526 0.344
Cs has 11 H at 3.08–3.52 Å; Rb has 9 H at 2.92–3.21 Å; Zn has 4 H at 1.66–1.68 Å.

The lowest states of the two searches for CsH2Au, in the potential:
group   atoms  Å³/atom  meV/atom
I4/mcm      8    21.38       0.0
I4/mcm      8    21.39       0.0
Cmcm       16    20.96       0.0
Cmcm       16    21.36       0.0
Cmcm       16    21.01       0.0
Cmcm       16    21.13       0.0
Cmcm       16    21.29       0.0
Cmcm       16    21.28       0.0
I4/mcm     24    21.39       0.2
I4/mcm     24    21.39       0.2
P4/mbm      8    21.39       0.3
P4/mbm      8    21.39       0.3

The lowest of them:
I4/mcm; a 6.508, b 6.508, c 8.075, α 90.0, β 90.0, γ 90.0
Cs 4a 0.000 0.000 0.750
H 8h 0.322 0.178 0.000
Au 4d 0.000 0.500 0.000
Cs has 8 H at 3.13 Å; Au has 2 H at 1.64 Å.

The lowest states of the two searches for RbH2Au, in the potential:
group   atoms  Å³/atom  meV/atom
I4/mcm      8    18.68       0.0
Cmcm       16    18.65       0.0
I4/mcm      8    18.67       0.0
Cmcm       16    18.59       0.0
Cmcm       16    18.58       0.0
I4/mcm     16    18.70       0.6
P4/mbm      8    18.71       1.1
P4/mbm      8    18.71       1.1
P3221      12    18.79       2.2
P3121      12    18.79       2.2
C2/c       16    18.82       3.2
C2         20    18.86       5.2

The lowest of them:
I4/mcm; a 6.314, b 6.314, c 7.497, α 90.0, β 90.0, γ 90.0
Rb 4a 0.000 0.000 0.750
H 8h 0.184 0.684 0.000
Au 4d 0.500 0.000 0.000
Rb has 8 H at 2.97 Å; Au has 2 H at 1.64 Å.

The lowest states of the two searches for CsZn2H5, in the potential:
group   atoms  Å³/atom  meV/atom
Fdd2       16    15.13       0.0
Fdd2       16    15.13       0.0
Cc         32    15.21       2.9
P6mm        8    15.52       2.9
P6mm        8    15.52       2.9
P21212     16    15.52       4.6
P21212     16    15.52       4.6
C2         16    15.20       5.1
C2         16    15.20       5.1
C2         16    15.34       5.4
C2         16    15.33       5.4
Pmn21      16    15.59       6.1

The lowest of them:
Fdd2; a 7.494, b 17.535, c 7.369, α 90.0, β 90.0, γ 90.0
Cs 8a 0.750 0.250 0.719
Zn 16b 0.282 0.332 0.731
H 16b 0.072 0.172 0.888
H 8a 0.000 0.000 0.367
H 16b 0.925 0.137 0.293
Cs has 11 H at 2.94–3.44 Å; Zn has 4 H at 1.59–1.72 Å.

The lowest states of the two searches for CsRbZnH3Au, in the potential:
group  atoms  Å³/atom  meV/atom
P1        14    23.21       0.0
P1        14    23.21       0.0
P1        28    23.26       0.4
P1        28    23.27       0.4
P21       14    23.27       0.9
P1        14    23.28       0.9
P1        28    23.26       1.0
P1        28    23.25       1.0
P1        28    23.25       1.1
P1        14    23.10       2.7
P1        28    23.15       2.7
P1        28    23.18       3.3

The lowest of them:
P1; a 4.940, b 6.706, c 10.136, α 75.4, β 90.0, γ 89.9
Cs 0.762 0.024 0.706
Cs 0.260 0.438 0.848
Rb 0.762 0.560 0.167
Rb 0.260 0.981 0.306
Zn 0.802 0.611 0.531
Zn 0.303 0.393 0.455
H 0.153 0.575 0.520
H 0.754 0.842 0.437
H 0.754 0.561 0.694
H 0.254 0.433 0.292
H 0.257 0.162 0.551
H 0.654 0.429 0.465
Au 0.262 0.896 0.982
Au 0.761 0.095 0.046
Cs has 3 or 5 H at 2.90–3.27 Å; Rb has 3 or 5 H at 2.78–3.07 Å; Zn has 4 H at 1.62–1.76 Å; Au has 2 or 4 H at 3.82–4.53 Å.

The lowest states of the two searches for Cs2RbZnH4Au, in the potential:
group  atoms  Å³/atom  meV/atom
P-1       18    24.74       0.0
P-1       18    24.89       0.0
P-1       18    24.76       0.6
P-1       18    24.75       0.6
P1        54    24.88       0.7
P-1       18    24.89       0.8
P-1       18    24.56       1.5
P-1       18    24.55       1.5
P-1       18    24.60       1.5
P-1       18    24.59       1.5
P1        18    24.44       1.6
P1        18    24.45       1.6

The lowest of them:
P-1; a 5.682, b 8.679, c 9.642, α 70.4, β 87.6, γ 83.7
Cs 2i 0.243 0.305 0.528
Cs 2i 0.247 0.058 0.169
Rb 2i 0.706 0.458 0.153
Zn 2i 0.810 0.339 0.838
H 2i 0.914 0.747 0.155
H 2i 0.196 0.464 0.164
H 2i 0.655 0.239 0.985
H 2i 0.679 0.347 0.684
Au 2i 0.781 0.100 0.432
Cs has 5 or 6 H at 3.05–3.52 Å; Rb has 7 H at 2.80–3.28 Å; Zn has 4 H at 1.65–1.70 Å; Au has 3 H at 3.73–4.23 Å.
